# Phonons of SiPbO3 in DFT: Sr2CdSi6Pb3O18

Calculated with VASP (r²SCAN+rVV10) and phonopy.

## The displacements

| Run | Atom | Displacement (Å) | Energy above the undisplaced cell (meV) | Restoring force over displacement (eV/Å²) | Electronic steps |
| --- | --- | --- | --- | --- | --- |
| 1 | Si 1 | 0.0000 −0.0200 0.0000 | 10.59 | 47.962 | 10 |
| 2 | Si 1 | −0.0200 0.0000 0.0000 | 9.87 | 43.575 | 10 |
| 3 | Si 1 | −0.0078 0.0000 −0.0184 | 10.13 | 45.344 | 10 |
| 4 | Si 5 | 0.0000 −0.0200 0.0000 | 11.13 | 48.138 | 10 |
| 5 | Si 5 | −0.0200 0.0000 0.0000 | 9.52 | 41.008 | 10 |
| 6 | Si 5 | −0.0078 0.0000 −0.0184 | 9.81 | 43.131 | 10 |
| 7 | Si 9 | 0.0000 −0.0200 0.0000 | 10.77 | 47.850 | 10 |
| 8 | Si 9 | −0.0200 0.0000 0.0000 | 10.45 | 45.238 | 10 |
| 9 | Si 9 | −0.0078 0.0000 −0.0184 | 10.03 | 43.657 | 10 |
| 10 | Pb 13 | 0.0000 −0.0200 0.0000 | 2.48 | 5.785 | 10 |
| 11 | Pb 13 | −0.0200 0.0000 0.0000 | 3.05 | 7.928 | 10 |
| 12 | Pb 13 | −0.0078 0.0000 −0.0184 | 2.98 | 6.128 | 10 |
| 13 | Pb 17 | 0.0000 −0.0200 0.0000 | 2.28 | 6.100 | 10 |
| 14 | Pb 17 | −0.0200 0.0000 0.0000 | 3.72 | 12.497 | 10 |
| 15 | Pb 17 | −0.0078 0.0000 −0.0184 | 3.06 | 9.321 | 10 |
| 16 | Pb 21 | 0.0000 −0.0200 0.0000 | 1.87 | 4.069 | 10 |
| 17 | Pb 21 | −0.0200 0.0000 0.0000 | 2.56 | 6.350 | 10 |
| 18 | Pb 21 | −0.0078 0.0000 −0.0184 | 3.16 | 10.138 | 10 |
| 19 | O 25 | 0.0000 −0.0200 0.0000 | 3.91 | 14.534 | 10 |
| 20 | O 25 | −0.0200 0.0000 0.0000 | 3.53 | 9.735 | 10 |
| 21 | O 25 | −0.0078 0.0000 −0.0184 | 6.99 | 25.567 | 10 |
| 22 | O 29 | 0.0000 −0.0200 0.0000 | 7.23 | 26.994 | 10 |
| 23 | O 29 | −0.0200 0.0000 0.0000 | 3.83 | 15.392 | 10 |
| 24 | O 29 | −0.0078 0.0000 −0.0184 | 2.14 | 4.667 | 10 |
| 25 | O 33 | 0.0000 −0.0200 0.0000 | 5.41 | 21.833 | 10 |
| 26 | O 33 | −0.0200 0.0000 0.0000 | 3.94 | 13.895 | 10 |
| 27 | O 33 | −0.0078 0.0000 −0.0184 | 5.64 | 22.200 | 10 |
| 28 | O 37 | 0.0000 −0.0200 0.0000 | 3.43 | 12.070 | 10 |
| 29 | O 37 | −0.0200 0.0000 0.0000 | 4.23 | 15.774 | 10 |
| 30 | O 37 | −0.0078 0.0000 −0.0184 | 3.29 | 11.085 | 10 |
| 31 | O 39 | 0.0000 −0.0200 0.0000 | 4.41 | 16.211 | 10 |
| 32 | O 39 | −0.0200 0.0000 0.0000 | 5.83 | 24.643 | 10 |
| 33 | O 39 | −0.0078 0.0000 −0.0184 | 9.11 | 40.605 | 10 |
| 34 | O 41 | 0.0000 −0.0200 0.0000 | 6.17 | 25.522 | 10 |
| 35 | O 41 | −0.0200 0.0000 0.0000 | 4.16 | 14.493 | 10 |
| 36 | O 41 | −0.0078 0.0000 −0.0184 | 4.66 | 17.597 | 10 |
| 37 | O 45 | 0.0000 −0.0200 0.0000 | 5.40 | 20.819 | 10 |
| 38 | O 45 | −0.0200 0.0000 0.0000 | 5.34 | 21.080 | 10 |
| 39 | O 45 | −0.0078 0.0000 −0.0184 | 2.43 | 5.165 | 10 |
| 40 | O 49 | 0.0000 −0.0200 0.0000 | 4.00 | 13.990 | 10 |
| 41 | O 49 | −0.0200 0.0000 0.0000 | 5.12 | 19.477 | 10 |
| 42 | O 49 | −0.0078 0.0000 −0.0184 | 11.03 | 49.079 | 10 |
| 43 | O 51 | −0.0169 −0.0106 0.0000 | 5.56 | 22.437 | 10 |
| 44 | O 51 | −0.0078 0.0000 −0.0184 | 3.90 | 13.419 | 10 |
| 45 | O 53 | 0.0000 −0.0200 0.0000 | 5.31 | 18.990 | 10 |
| 46 | O 53 | −0.0200 0.0000 0.0000 | 7.00 | 30.303 | 10 |
| 47 | O 53 | −0.0078 0.0000 −0.0184 | 2.73 | 7.591 | 10 |
| 48 | Si 1 | 0.0000 0.0200 0.0000 | 10.77 | 46.686 | 10 |
| 49 | Si 1 | 0.0200 0.0000 −0.0000 | 9.85 | 42.903 | 10 |
| 50 | Si 1 | 0.0078 0.0000 0.0184 | 10.31 | 44.726 | 10 |
| 51 | Si 5 | 0.0000 0.0200 0.0000 | 10.52 | 47.943 | 10 |
| 52 | Si 5 | 0.0200 0.0000 −0.0000 | 9.36 | 41.203 | 10 |
| 53 | Si 5 | 0.0078 0.0000 0.0184 | 10.26 | 45.035 | 10 |
| 54 | Si 9 | 0.0000 0.0200 0.0000 | 10.89 | 48.307 | 10 |
| 55 | Si 9 | 0.0200 0.0000 −0.0000 | 10.04 | 45.010 | 10 |
| 56 | Si 9 | 0.0078 0.0000 0.0184 | 9.44 | 41.532 | 10 |
| 57 | Pb 13 | 0.0000 0.0200 0.0000 | 2.27 | 5.762 | 10 |
| 58 | Pb 13 | 0.0200 0.0000 −0.0000 | 2.45 | 7.388 | 10 |
| 59 | Pb 13 | 0.0078 0.0000 0.0184 | 1.98 | 6.497 | 10 |
| 60 | Pb 17 | 0.0000 0.0200 0.0000 | 2.59 | 6.050 | 10 |
| 61 | Pb 17 | 0.0200 0.0000 −0.0000 | 3.59 | 11.908 | 10 |
| 62 | Pb 17 | 0.0078 0.0000 0.0184 | 2.99 | 8.702 | 10 |
| 63 | Pb 21 | 0.0000 0.0200 0.0000 | 2.25 | 4.312 | 10 |
| 64 | Pb 21 | 0.0200 0.0000 −0.0000 | 2.47 | 6.585 | 10 |
| 65 | Pb 21 | 0.0078 0.0000 0.0184 | 3.44 | 10.691 | 10 |
| 66 | O 25 | 0.0000 0.0200 0.0000 | 4.29 | 14.357 | 10 |
| 67 | O 25 | 0.0200 0.0000 −0.0000 | 2.78 | 9.562 | 10 |
| 68 | O 25 | 0.0078 0.0000 0.0184 | 6.00 | 27.227 | 10 |
| 69 | O 29 | 0.0000 0.0200 0.0000 | 6.34 | 28.664 | 10 |
| 70 | O 29 | 0.0200 0.0000 −0.0000 | 4.88 | 15.934 | 10 |
| 71 | O 29 | 0.0078 0.0000 0.0184 | 2.16 | 4.633 | 10 |
| 72 | O 33 | 0.0000 0.0200 0.0000 | 5.49 | 20.537 | 10 |
| 73 | O 33 | 0.0200 0.0000 −0.0000 | 4.01 | 13.675 | 10 |
| 74 | O 33 | 0.0078 0.0000 0.0184 | 5.66 | 22.112 | 10 |
| 75 | O 37 | 0.0000 0.0200 0.0000 | 3.84 | 12.092 | 10 |
| 76 | O 37 | 0.0200 0.0000 −0.0000 | 4.42 | 15.277 | 10 |
| 77 | O 37 | 0.0078 0.0000 0.0184 | 3.50 | 10.619 | 10 |
| 78 | O 39 | 0.0000 0.0200 0.0000 | 4.48 | 16.084 | 10 |
| 79 | O 39 | 0.0200 0.0000 −0.0000 | 6.43 | 24.469 | 10 |
| 80 | O 39 | 0.0078 0.0000 0.0184 | 9.77 | 41.716 | 10 |
| 81 | O 41 | 0.0000 0.0200 0.0000 | 6.20 | 24.136 | 10 |
| 82 | O 41 | 0.0200 0.0000 −0.0000 | 4.13 | 14.770 | 10 |
| 83 | O 41 | 0.0078 0.0000 0.0184 | 4.82 | 17.642 | 10 |
| 84 | O 45 | 0.0000 0.0200 0.0000 | 5.51 | 21.635 | 10 |
| 85 | O 45 | 0.0200 0.0000 −0.0000 | 5.51 | 21.013 | 10 |
| 86 | O 45 | 0.0078 0.0000 0.0184 | 2.08 | 5.130 | 10 |
| 87 | O 51 | 0.0169 0.0106 −0.0000 | 5.62 | 21.289 | 10 |
| 88 | O 53 | 0.0000 0.0200 0.0000 | 4.90 | 19.906 | 10 |
| 89 | O 53 | 0.0200 0.0000 −0.0000 | 7.39 | 29.463 | 10 |
| 90 | O 53 | 0.0078 0.0000 0.0184 | 2.76 | 7.619 | 10 |
| 91 | O 49 | 0.0000 0.0200 0.0000 | 4.00 | 13.990 | 10 |
| 92 | O 49 | 0.0200 0.0000 −0.0000 | 5.12 | 19.477 | 10 |
| 93 | O 49 | 0.0078 0.0000 0.0184 | 11.03 | 49.078 | 10 |
| 94 | O 51 | 0.0078 0.0000 0.0184 | 3.90 | 13.420 | 10 |

## The run that the report quotes

```
DAV:   4    -0.112274071837E+04    0.25206E-01   -0.46290E-01  8120   0.311E+00    0.139E+00
DAV:   5    -0.112272494301E+04    0.15775E-01   -0.61995E-02  8024   0.108E+00    0.134E-01
DAV:   6    -0.112272526600E+04   -0.32299E-03   -0.62684E-03  8200   0.301E-01    0.931E-02
DAV:   7    -0.112272528563E+04   -0.19627E-04   -0.32884E-04  7688   0.888E-02    0.616E-02
DAV:   8    -0.112272526689E+04    0.18739E-04   -0.77082E-05  7112   0.503E-02    0.228E-02
DAV:   9    -0.112272526671E+04    0.18384E-06   -0.51080E-05  7192   0.300E-02    0.943E-03
DAV:  10    -0.112272526658E+04    0.12659E-06   -0.26803E-06  3136   0.154E-02
   1 F= -.11227253E+04 E0= -.11227253E+04  d E =-.810109E-58
```

```
  FREE ENERGIE OF THE ION-ELECTRON SYSTEM (eV)
  ---------------------------------------------------
  free  energy   TOTEN  =     -1122.72526658 eV

  energy  without entropy=    -1122.72526658  energy(sigma->0) =    -1122.72526658
 POSITION                                       TOTAL-FORCE (eV/Angst)
 -----------------------------------------------------------------------------------
     -8.68039     -0.35663     -1.62599         0.024398     -0.010369      0.032642
    -10.42527     -0.35663     -3.97901        -0.016211     -0.009120     -0.024560
     -7.23406     -6.64376     -9.58525        -0.029329      0.013603     -0.017531
     -5.48918     -6.64376     -7.23223         0.009211      0.011008      0.025841
     -7.41434     -2.61673     -0.92900        -0.028511      0.036859      0.009494
    -11.69132     -2.61673     -4.67599         0.026109      0.026882     -0.008624
     -8.50011     -4.38366    -10.28224         0.022851     -0.040456     -0.008152
     -4.22313     -4.38366     -6.53525        -0.026712     -0.029127      0.009812
     -6.30471     -2.96840     -3.68518        -0.007202     -0.008603     -0.005084
     -1.65252     -2.96840     -1.92044         0.003325     -0.007529     -0.001215
     -9.60975     -4.03199     -7.52606         0.003547     -0.006425      0.001154
    -14.26194     -4.03199     -9.29080        -0.002686      0.003956     -0.000706
     -7.78289     -1.99602     -7.80949        -0.004126     -0.004636      0.004806
     -4.94035     -1.99602     -9.00800         0.012094     -0.008723      0.007092
    -11.87457     -0.35059    -10.72043        -0.076575      0.101923     -0.087671
     -8.13156     -5.00437     -3.40175         0.006635      0.009232      0.005000
    -10.16003     -6.60506     -8.83322         0.178439      0.356872      0.149448
    -13.71165     -6.60506     -7.98364        -0.007020      0.007367      0.001713
     -5.75443     -0.39533     -2.37802        -0.003572      0.007801      0.007566
     -2.20280     -0.39533     -3.22760         0.001835      0.006038     -0.004013
     -9.90735     -2.01956    -10.00995        -0.182501      0.269013      0.106830
    -13.96434     -2.01956     -6.80691        -0.005980     -0.003526     -0.003282
     -6.00711     -4.98083     -1.20129         0.004100     -0.005948     -0.008861
     -1.95012     -4.98083     -4.40433        -0.004157     -0.000885      0.011813
      0.00000     -3.50019      0.00000         0.003023     -0.001322     -0.001240
     -7.95723     -3.50019     -5.60562        -0.000463     -0.002618     -0.000207
     -3.97861     -5.40861     -2.80281        -0.001161     -0.012558      0.001751
    -11.93584     -1.59178     -8.40843         0.085041      0.143964     -0.093121
     -1.74977     -5.35178     -0.55787        -0.014924      0.011374      0.006527
     -6.20746     -5.35178     -5.04775         0.010233      0.012257     -0.006735
    -14.16469     -1.64861    -10.65337         0.021819     -0.005372     -0.010298
     -9.70700     -1.64861     -6.16349        -0.009710     -0.011162      0.006047
     -3.91734     -6.64980     -5.11481        -0.017318      0.002575     -0.007829
     -4.03989     -6.64980     -0.49081         0.011004      0.003143      0.013479
    -11.99712     -0.35059     -6.09643         0.019301      0.007428      0.018651
    -10.97410     -5.00437     -2.20324        -0.005771      0.009687     -0.004897
     -8.12756     -1.27268     -0.40726        -0.011923     -0.037995     -0.007112
    -10.97810     -1.27268     -5.19773        -0.002569     -0.009338      0.001850
     -7.78689     -5.72771    -10.80398         0.013266      0.019463     -0.002033
     -4.93636     -5.72771     -6.01351         0.002708      0.010721     -0.003940
     -8.79083     -2.83999     -6.84521         0.000609      0.021187     -0.014806
    -15.08086     -2.83999     -9.97165        -0.006887      0.015266      0.009636
     -7.12363     -4.16039     -4.36603        -0.004107     -0.009983      0.007645
     -0.83360     -4.16039     -1.23959         0.004839     -0.010905     -0.004427
    -10.91042     -0.84940     -9.48364        -0.024105     -0.968216     -0.093877
    -12.96126     -0.86940     -7.33322         0.010568     -0.034805     -0.025246
     -5.00403     -6.13099     -1.72760        -0.007134      0.006257     -0.014426
     -2.95320     -6.13099     -3.87802         0.010560      0.001984      0.003428
     -7.58199     -2.10971    -10.12864        -0.022936      0.002143      0.018401
     -5.14126     -2.10971     -6.68885        -0.010068      0.002645     -0.023374
     -8.33247     -4.89067     -1.08260        -0.016007      0.000566     -0.024433
    -10.77320     -4.89067     -4.52239         0.011336     -0.003692      0.022879
     -5.26605     -2.69477     -1.67984         0.008894     -0.003945      0.015925
     -2.69118     -2.69477     -3.92578        -0.002224     -0.007724     -0.000074
    -10.64841     -4.30562     -9.53140        -0.000906      0.124250     -0.009345
    -13.22328     -4.30562     -7.28546         0.001836      0.017293     -0.001073
     -7.64258     -0.47276     -3.68393         0.003497     -0.009091     -0.007345
    -11.46308     -0.47276     -1.92106        -0.005088     -0.009200      0.006981
     -8.27187     -6.52763     -7.52731         0.042003      0.004270      0.026406
     -4.45137     -6.52763     -9.29018         0.004802      0.006244     -0.007281
 -----------------------------------------------------------------------------------
    total drift:                                0.000066      0.000170      0.000433
```

## Frequencies at the wave vectors that the supercell holds, in THz

Further known sources of error: the phonons' missing dipole–dipole term.
